# A pull to the peak of the stress for S1: Ce3Tl2Zn2O9

Its self-consistent runs, the preliminary ones and those for corrections included. Energies and band edges depend on the program, functional, cutoff and k-points. A gap that is reported also takes in k-points off these meshes. This build of our DFT code has its own zero of energy, so its totals and levels can't be compared with an earlier build's, and its gaps can differ too
| Program | Functional | Cutoff (eV) | Cell | Å³/atom | k-points | Energy (eV) | Band edges on its mesh (eV) | Pressure (GPa) | Largest force (eV/Å) |
| --- | --- | --- | --- | --- | --- | --- | --- | --- | --- |
| Our DFT code | r2scan+rvv10 | 500 | Tl8Ce12Zn8O36 | 15.074 | 7 | −410.33545 | −4.6240 −3.6145 | 0.004 | 0.0048 |
| Our DFT code | r2scan+rvv10 | 500 | Tl8Ce12Zn8O36 | 15.074 | 26 | −410.33585 | −4.5823 −3.6145 | 0.004 | 0.0050 |
| Our DFT code | r2scan+rvv10 | 500 | Tl8Ce12Zn8O36 | 15.140 | 21 | −410.28448 | −4.6027 −3.6367 | −0.560 | 0.0013 |
| Our DFT code | r2scan+rvv10 | 500 | Tl8Ce12Zn8O36 | 15.292 | 21 | −410.23276 | −4.6337 −3.6831 | −1.507 | 0.0008 |
| Our DFT code | r2scan+rvv10 | 500 | Tl8Ce12Zn8O36 | 15.292 | 21 | −410.24685 | −4.6658 −3.6528 | −1.270 | 0.0011 |
| Our DFT code | r2scan+rvv10 | 500 | Tl8Ce12Zn8O36 | 15.139 | 21 | −410.27226 | −4.5701 −3.6408 | −0.648 | 0.0016 |
| Our DFT code | r2scan+rvv10 | 500 | Tl8Ce12Zn8O36 | 15.139 | 21 | −410.26255 | −4.5942 −3.6332 | −0.654 | 0.0024 |
| Our DFT code | r2scan+rvv10 | 500 | Tl8Ce12Zn8O36 | 15.139 | 21 | −410.26918 | −4.5973 −3.6384 | −0.497 | 0.0018 |
| Our DFT code | r2scan+rvv10 | 500 | Tl8Ce12Zn8O36 | 15.142 | 21 | −410.28500 | −4.6006 −3.6387 | −0.564 | 0.0011 |
| Our DFT code | r2scan+rvv10 | 500 | Tl8Ce12Zn8O36 | 15.335 | 21 | −409.54051 | −4.5899 −3.7036 | −2.119 | 0.0010 |
| Our DFT code | r2scan+rvv10 | 500 | Tl8Ce12Zn8O36 | 15.352 | 21 | −409.54091 | −4.5953 −3.7071 | −2.208 | 0.0015 |
| Our DFT code | r2scan+rvv10 | 500 | Tl8Ce12Zn8O36 | 15.613 | 21 | −407.39392 | −4.5726 −3.7784 | −3.364 | 0.0039 |
| Our DFT code | r2scan+rvv10 | 500 | Tl8Ce12Zn8O36 | 15.700 | 21 | −407.40502 | −4.5990 −3.7928 | −3.723 | 0.0047 |
| Our DFT code | r2scan+rvv10 | 500 | Tl8Ce12Zn8O36 | 16.031 | 21 | −404.98679 | −4.8237 −3.7377 | −2.040 | 0.0069 |
| Our DFT code | r2scan+rvv10 | 500 | Tl8Ce12Zn8O36 | 16.175 | 10 | −405.03588 | −4.8562 −3.7451 | −2.630 | 0.0032 |
| Our DFT code | r2scan+rvv10 | 500 | Tl8Ce12Zn8O36 | 16.190 | 10 | −405.03744 | −4.8615 −3.7483 | −2.649 | 0.0024 |
| Our DFT code | r2scan+rvv10 | 500 | Tl8Ce12Zn8O36 | 15.528 | 21 | −408.61086 | −4.5703 −3.7740 | −3.102 | 0.0082 |
| Our DFT code | r2scan+rvv10 | 500 | Tl8Ce12Zn8O36 | 15.867 | 21 | −406.09351 | −4.6922 −3.7707 | −3.346 | 0.0065 |
| Our DFT code | r2scan+rvv10 | 500 | Tl8Ce12Zn8O36 | 15.933 | 21 | −406.10527 | −4.7215 −3.7718 | −3.513 | 0.0106 |
| Our DFT code | r2scan+rvv10 | 500 | Tl8Ce12Zn8O36 | 15.614 | 21 | −408.03520 | −4.5799 −3.7893 | −3.500 | 0.0054 |
| Our DFT code | r2scan+rvv10 | 500 | Tl8Ce12Zn8O36 | 15.817 | 21 | −406.74694 | −4.6426 −3.7908 | −3.816 | 0.0096 |
